# Charges and bonding: Ga2Sb5F21, polymorph S3

Calculated with VASP (r²SCAN+rVV10, r²SCAN and HSE06).

The nominal charges in Ga2Sb5F21 are Ga +3, Sb +3 and F -1.

Charges and bonding of Ga2Sb5F21 in polymorph S3
Structure: S3 (P1), 28 atoms
Method: Bader basins of the density in r²SCAN with rVV10, by critic2

Bader charges (e) and basin volumes (Å³), as each element's mean (± is the change with lighter settings and to HSE06, and at least 0.01)
Ga: +2.19 ± 0.02, nominal charge +3, volume 6.6
Sb: +2.27 ± 0.03, nominal charge +3, volume 19.0, sites from +2.25 to +2.28
F: -0.75 ± 0.01, nominal charge -1, volume 14.4, sites from -0.77 to -0.71
Nominal charges are assumed with the formula, for every polymorph alike, and need not be this structure's oxidation states

Hirshfeld charges (e), as each element's mean
Ga +0.51, Sb +0.69, F -0.21

Least density on the line between neighbours (e/Å³), as a mean, with their mean distance and the ELF there
Ga–F: 0.64 at 1.90 Å, ELF 0.16
Sb–F: 0.63 at 2.07 Å, ELF 0.25

Range of the smooth density's electrostatic energy at the nuclei, among each element's sites (eV; not core levels: no exchange, correlation or one-centre terms)
Ga 0.02, Sb 0.23, F 0.93

Wall time and hardware
Rough PBE steps, only to start the orbitals (for the charges), in VASP at 600 eV, 28 atoms of S3 (P1), 16 k-points, 150 bands: 258 s on 16 CPU cores (AMD EPYC)
r²SCAN+rVV10, self-consistent (for the charges), in VASP at 600 eV, 28 atoms of S3 (P1), 16 k-points, 150 bands: 717 s on 16 CPU cores (AMD EPYC)
r²SCAN+rVV10, ELF of converged orbitals (for the charges), in VASP at 600 eV, 28 atoms of S3 (P1), 16 k-points, 152 bands: 9 s on 16 CPU cores (AMD EPYC)
Rough PBE steps, only to start the orbitals (for the charges' error bars), in VASP at 500 eV, 28 atoms of S3 (P1), 4 k-points, 150 bands: 18 s on 60 CPU cores (AMD EPYC)
r²SCAN, self-consistent (for the charges' error bars), in VASP at 500 eV, 28 atoms of S3 (P1), 4 k-points, 150 bands: 36 s on 60 CPU cores (AMD EPYC)
HSE06, self-consistent from converged r²SCAN orbitals (for the charges' error bars), in VASP at 500 eV, 28 atoms of S3 (P1), 4 k-points, 150 bands: 207 s on 60 CPU cores (AMD EPYC)
Bader basins in critic2, 28 atoms of S3 (P1), grid 80×128×200: 7.1 s with 16 CPU threads (AMD EPYC)
Hirshfeld charges in critic2, 28 atoms of S3 (P1), grid 80×128×200: 15.1 s with 16 CPU threads (AMD EPYC)
